# A search for the whole electrode reaction for S42: TbPrHf2F14

Its self-consistent runs, the preliminary ones and those for corrections included. Energies and band edges depend on the cutoff and k-points, and different programs and functionals share no zero
| Program | Functional | Cutoff (eV) | Cell | Å³/atom | k-points | Energy (eV) | Pressure (GPa) | Largest force (eV/Å) |
| --- | --- | --- | --- | --- | --- | --- | --- | --- |
| VASP | r2scan+rvv10 (spin) | 500 | Hf4F16 | 11.810 | 11 | −317.80547 |  | 0.0531 |
| VASP | r2scan+rvv10 | 600 | Hf4F16 | 11.557 | 6 | −317.78260 | 0.009 | 0.0222 |
| VASP | r2scan+rvv10 | 600 | Hf4F16 | 11.557 | 32 | −317.78367 | 0.046 | 0.0213 |
| VASP | r2scan+rvv10 (spin) | 500 | Hf6F24 | 12.062 | 8 | −476.41559 |  | 0.1046 |
| VASP | r2scan+rvv10 | 600 | Hf6F24 | 11.857 | 6 | −476.40001 | 0.163 | 0.0254 |
| VASP | r2scan+rvv10 | 600 | Hf6F24 | 11.857 | 21 | −476.40093 | 0.190 | 0.0243 |
| VASP | r2scan+rvv10 (spin) | 500 | Li1F1 | 8.176 | 20 | −13.27824 |  | 0.0000 |
| VASP | r2scan+rvv10 | 600 | Li1F1 | 7.865 | 16 | −13.28396 | 0.098 | 0.0000 |
| VASP | r2scan+rvv10 | 600 | Li1F1 | 7.865 | 56 | −13.28395 | −0.220 | 0.0000 |
| VASP | r2scan+rvv10 (spin, 4f in the core) | 500 | Tb6Pr2 | 33.855 | 9 | −244.14743 |  | 0.0165 |
| VASP | r2scan+rvv10 (spin, 4f in the core) | 600 | Tb6Pr2 | 33.448 | 9 | −244.15512 | −0.009 | 0.0037 |
| VASP | r2scan+rvv10 (4f in the core) | 500 | Tb6Pr2 | 33.448 | 20 | −244.05222 |  | 0.0431 |
| VASP | r2scan+rvv10 (spin, 4f in the core) | 500 | Tb6Pr2 | 33.448 | 20 | −244.14825 |  | 0.0411 |
| VASP | r2scan+rvv10 (spin, 4f in the core) | 500 | Tb6Pr2 | 33.448 | 20 | −244.07727 |  | 0.0482 |
| VASP | r2scan+rvv10 (spin, 4f in the core) | 500 | Tb6Pr2 | 33.448 | 20 | −244.14825 |  | 0.0413 |
| VASP | r2scan+rvv10 (spin, 4f in the core) | 500 | Tb6Pr2 | 33.448 | 20 | −244.07727 |  | 0.0481 |
| VASP | r2scan+rvv10 (spin, 4f in the core) | 500 | Tb12Pr4 | 33.448 | 12 | −488.39203 |  | 0.0413 |
| VASP | r2scan+rvv10 (spin, 4f in the core) | 600 | Tb12Pr4 | 33.615 | 6 | −488.44856 | −0.011 | 0.0152 |
| VASP | r2scan+rvv10 (spin, 4f in the core) | 600 | Tb12Pr4 | 33.615 | 24 | −488.37851 | −0.100 | 0.0315 |
| VASP | r2scan+rvv10 (spin, 4f in the core) | 500 | Pr8Tb4 | 35.419 | 5 | −357.07136 |  | 0.0979 |
| VASP | r2scan+rvv10 (spin, 4f in the core) | 600 | Pr8Tb4 | 34.419 | 7 | −357.50278 | −0.006 | 0.0126 |
| VASP | r2scan+rvv10 (spin, 4f in the core) | 600 | Pr8Tb4 | 34.382 | 7 | −357.50562 | 0.031 | 0.0168 |
| VASP | r2scan+rvv10 (4f in the core) | 500 | Pr8Tb4 | 34.382 | 12 | −357.30565 |  | 0.0243 |
| VASP | r2scan+rvv10 (spin, 4f in the core) | 500 | Pr8Tb4 | 34.382 | 12 | −357.30624 |  | 0.0196 |
| VASP | r2scan+rvv10 (spin, 4f in the core) | 600 | Pr8Tb4 | 34.382 | 32 | −357.33138 | −0.133 | 0.0331 |
| VASP | r2scan+rvv10 (spin, 4f in the core) | 600 | Pr8Tb4 | 34.382 | 32 | −357.33383 | −0.115 | 0.0322 |
| VASP | r2scan+rvv10 (spin) | 500 | Hf2 | 22.527 | 21 | −94.95697 |  | 0.0000 |
| VASP | r2scan+rvv10 | 600 | Hf2 | 22.011 | 48 | −95.00720 | 0.012 | 0.0000 |
| VASP | r2scan+rvv10 (spin) | 500 | Hf2 | 22.011 | 95 | −94.98998 |  | 0.0000 |
| VASP | r2scan+rvv10 | 500 | Hf2 | 22.011 | 95 | −94.98999 |  | 0.0000 |
| VASP | r2scan+rvv10 | 600 | Hf2 | 22.011 | 198 | −95.00305 | 0.184 | 0.0000 |
